# Carrier masses: Zr2Si3Se9O, polymorph S4

The nominal charges in Zr2Si3Se9O are Zr +4, Si +4, Se -2 and O -2.

Band edges (VASP, r²SCAN without spin–orbit coupling; interpolated by BoltzTraP2)
| State | Share that it stands for at 300 K | k-points | Valence top (eV) | Conduction bottom (eV) | Gap (eV) | Fit's miss at held-out points (meV) |
| --- | --- | --- | --- | --- | --- | --- |
| S4 | 1.00 | 455 | 2.843 | 3.512 | 0.669 | 0.1 |

Effective masses at 300 K and a net doping of 10¹⁷ per cm³, in mₑ (BoltzTraP2; the conductivity mass is the harmonic mean of three perpendicular axes; k and [u v w], a lattice direction within 8°, refer to the cell that was run, which may be oblique and unlike the conventional one, and directions in round brackets are Cartesian in its frame; ± is the largest change with a tenth of the k-points left out)
| State | Carriers | Edge's character in the run that relaxed the cell | Edge at k | Valleys there, with spin | Band's width (eV) | Conductivity mass | Lightest | Heaviest | Density-of-states mass |
| --- | --- | --- | --- | --- | --- | --- | --- | --- | --- |
| S4 | holes | Se p 92% | (0, 0, 0) | 2 | 1.12 | 0.468 ± 0.001 | 0.16 along [1 0 0] | over 30 along (0.00, 0.98, 0.22) | 2.4 |
| S4 | electrons | Zr d 59%, Se p 22% | (0, 0.5, 0.5) | 2 | 0.86 | 0.766 ± 0.001 | 0.26 along [1 0 0] | over 30 along (0.00, 0.96, 0.29) | 2.2 |

The undoped crystal, with the gap for atoms at rest widened by 0.76 eV, as the dielectric-dependent hybrid of r²SCAN widens it
| State | T (K) | Gap (eV) | N_c (per cm³) | N_v (per cm³) | Carriers of each kind (per cm³) |
| --- | --- | --- | --- | --- | --- |
| S4 | 300 | 1.43 | 8.0×10¹⁹ | 9.1×10¹⁹ | 8.0×10⁷ |
| S4 | 600 | 1.43 | 1.8×10²⁰ | 1.6×10²⁰ | 1.6×10¹⁴ |
| S4 | 900 | 1.43 | 2.8×10²⁰ | 2.2×10²⁰ | 2.4×10¹⁶ |

No mobility from the Boltzmann equation
For holes and electrons: It would need the static permittivity and the elastic constants of this cell from DFT.

Wall time and hardware
VASP, r²SCAN, the density and the bands at 455 k-points, with their fit; 30 atoms; 6829 s on 16 CPUs (AMD EPYC)
BoltzTraP2, four fits of the bands with their transport sums; 30 atoms; 52 s on 4 CPUs (AMD EPYC)
BoltzTraP2, one fit with the sums for the Hall factor; 30 atoms; 12 s on 16 CPUs (AMD EPYC)
